# A search for the easiest hydrolysis for S4: Na8Li7Ga7Cu8Br30

Its self-consistent runs, the preliminary ones and those for corrections included. Energies and band edges depend on the cutoff and k-points, and different programs and functionals share no zero
| Program | Functional | Cutoff (eV) | Cell | Å³/atom | k-points | Energy (eV) | Pressure (GPa) | Largest force (eV/Å) |
| --- | --- | --- | --- | --- | --- | --- | --- | --- |
| VASP | r2scan+rvv10 (spin) | 500 | Li1Br1 | 20.878 | 10 | −20.60768 |  | 0.0000 |
| VASP | r2scan+rvv10 | 600 | Li1Br1 | 20.242 | 8 | −20.60864 | 0.021 | 0.0000 |
| VASP | r2scan+rvv10 | 600 | Li1Br1 | 20.242 | 29 | −20.61835 | −0.082 | 0.0000 |
| VASP | r2scan+rvv10 (spin) | 500 | Na1Br1 | 26.321 | 10 | −19.96829 |  | 0.0000 |
| VASP | r2scan+rvv10 | 600 | Na1Br1 | 25.461 | 8 | −19.97009 | 0.025 | 0.0000 |
| VASP | r2scan+rvv10 | 600 | Na1Br1 | 25.461 | 20 | −19.97332 | 0.043 | 0.0000 |
| VASP | r2scan+rvv10 (spin) | 500 | Ga1Cu5 | 11.941 | 12 | −64.12941 |  | 0.0009 |
| VASP | r2scan+rvv10 | 600 | Ga1Cu5 | 11.731 | 15 | −64.17607 | 0.127 | 0.0007 |
| VASP | r2scan+rvv10 (spin) | 500 | Ga1Cu5 | 11.731 | 40 | −64.24060 |  | 0.0951 |
| VASP | r2scan+rvv10 | 500 | Ga1Cu5 | 11.731 | 40 | −64.24058 |  | 0.0953 |
| VASP | r2scan+rvv10 | 600 | Ga1Cu5 | 11.731 | 72 | −64.19735 | −0.143 | 0.0882 |
| VASP | r2scan+rvv10 (spin) | 500 | Ga2Cu6 | 12.082 | 12 | −86.15784 |  | 0.0960 |
| VASP | r2scan+rvv10 | 600 | Ga2Cu6 | 11.955 | 15 | −86.08307 | 0.116 | 0.0033 |
| VASP | r2scan+rvv10 (spin) | 500 | Ga2Cu6 | 11.955 | 35 | −86.12575 |  | 0.0041 |
| VASP | r2scan+rvv10 | 500 | Ga2Cu6 | 11.955 | 35 | −86.12575 |  | 0.0030 |
| VASP | r2scan+rvv10 | 600 | Ga2Cu6 | 11.955 | 60 | −86.16151 | 0.212 | 0.0061 |
| VASP | r2scan+rvv10 (spin) | 500 | Na4Ga4Br16 | 32.964 | 5 | −295.98360 |  | 0.1288 |
| VASP | r2scan+rvv10 | 600 | Na4Ga4Br16 | 30.933 | 3 | −296.10655 | −0.000 | 0.0036 |
| VASP | r2scan+rvv10 | 600 | Na4Ga4Br16 | 30.933 | 12 | −296.11767 | −0.004 | 0.0038 |
| VASP | r2scan+rvv10 (spin) | 500 | Ga4Cu16 | 12.005 | 8 | −214.29096 |  | 0.1214 |
| VASP | r2scan+rvv10 | 600 | Ga4Cu16 | 11.833 | 13 | −214.43650 | 0.111 | 0.0063 |
| VASP | r2scan+rvv10 (spin) | 500 | Ga4Cu16 | 11.833 | 27 | −214.58960 |  | 0.0727 |
| VASP | r2scan+rvv10 | 500 | Ga4Cu16 | 11.833 | 27 | −214.58961 |  | 0.0717 |
| VASP | r2scan+rvv10 | 600 | Ga4Cu16 | 11.833 | 48 | −214.48926 | −0.062 | 0.0437 |
| VASP | r2scan+rvv10 | 600 | Ga4Cu16 | 11.833 | 48 | −214.53955 | −0.137 | 0.0054 |
| VASP | r2scan+rvv10 (spin) | 500 | Li4Ga4Br16 | 30.351 | 5 | −298.41277 |  | 0.0699 |
| VASP | r2scan+rvv10 | 600 | Li4Ga4Br16 | 28.012 | 4 | −298.61732 | −0.016 | 0.0127 |
| VASP | r2scan+rvv10 | 600 | Li4Ga4Br16 | 28.012 | 14 | −298.62461 | 0.011 | 0.0129 |
| VASP | r2scan+rvv10 (spin) | 500 | Na4Li1Br5 | 25.190 | 5 | −100.41597 |  | 0.0445 |
| VASP | r2scan+rvv10 | 600 | Na4Li1Br5 | 24.414 | 4 | −100.43514 | 0.016 | 0.0064 |
| VASP | r2scan+rvv10 | 600 | Na4Li1Br5 | 24.414 | 14 | −100.44540 | 0.040 | 0.0057 |
| VASP | r2scan+rvv10 | 600 | O1H2 | 650.000 | 1 | −15.06425 | −0.002 | 0.0013 |
| VASP | r2scan+rvv10 | 600 | O1H2 | 650.000 | 1 | −15.06426 | −0.002 | 0.0012 |
| VASP | r2scan+rvv10 | 600 | H1Br1 | 975.000 | 1 | −16.70240 | −0.000 | 0.0005 |
| VASP | r2scan+rvv10 (spin) | 500 | Cu8Ga1 | 11.789 | 9 | −95.55103 |  | 0.0804 |
| VASP | r2scan+rvv10 | 600 | Cu8Ga1 | 11.598 | 15 | −95.61722 | 0.043 | 0.0015 |
| VASP | r2scan+rvv10 (spin) | 500 | Cu8Ga1 | 11.598 | 42 | −95.86279 |  | 0.0075 |
| VASP | r2scan+rvv10 | 500 | Cu8Ga1 | 11.598 | 42 | −95.86280 |  | 0.0078 |
| VASP | r2scan+rvv10 | 600 | Cu8Ga1 | 11.598 | 78 | −95.77666 | −0.069 | 0.0092 |
